# A search under pressure: ZrTa2In3F23

DFT here is VASP in r²SCAN+rVV10.

S389 at 5 GPa, as DFT relaxed it:
P1; a 5.326, b 7.048, c 8.707, α 85.6, β 85.4, γ 86.9
Zr 0.047 0.378 0.307
Ta 0.527 0.026 0.520
Ta 0.995 0.999 0.999
In 0.569 0.692 0.186
In 0.040 0.664 0.650
In 0.541 0.341 0.872
F 0.394 0.750 0.566
F 0.035 0.414 0.541
F 0.222 0.620 0.321
F 0.216 0.489 0.814
F 0.421 0.463 0.084
F 0.721 0.573 0.780
F 0.818 0.157 0.397
F 0.906 0.505 0.111
F 0.890 0.187 0.829
F 0.831 0.830 0.492
F 0.383 0.254 0.366
F 0.622 0.949 0.717
F 0.720 0.830 0.973
F 0.710 0.527 0.369
F 0.270 0.821 0.060
F 0.460 0.929 0.320
F 0.889 0.872 0.204
F 0.090 0.857 0.815
F 0.540 0.268 0.625
F 0.125 0.166 0.149
F 0.182 0.056 0.575
F 0.308 0.115 0.899
F 0.693 0.157 0.073
Zr has 7 F at 2.00–2.11 Å; Ta has 8 F at 1.87–2.16 Å; In has 6 to 8 F at 2.03–2.27 Å.

VASP's OSZICAR for S389 at 5 GPa, and the stress from its OUTCAR, to which the script adds a correction for the finite basis (the Pulay stress):
       N       E                     dE             d eps       ncg     rms          rms(c)
DAV:   1    -0.352461289106E+03   -0.35246E+03   -0.80584E+00 17780   0.239E+01    0.592E+01
DAV:   2    -0.352458283394E+03    0.30057E-02   -0.46265E-01 18972   0.781E+00    0.407E+01
DAV:   3    -0.352464977204E+03   -0.66938E-02   -0.26780E-01 17732   0.517E+00    0.750E+00
DAV:   4    -0.352451089352E+03    0.13888E-01   -0.49110E-02 18932   0.269E+00    0.911E-01
DAV:   5    -0.352450801819E+03    0.28753E-03   -0.10467E-02 18972   0.817E-01    0.676E-01
DAV:   6    -0.352450704336E+03    0.97483E-04   -0.15018E-03 18900   0.451E-01    0.274E-01
DAV:   7    -0.352450721098E+03   -0.16762E-04   -0.17710E-04 16380   0.134E-01    0.141E-01
DAV:   8    -0.352450719760E+03    0.13379E-05   -0.20577E-05  9460   0.107E-01
   1 F= -.35245072E+03 E0= -.35245072E+03  d E =-.387205E-22
  in kB      44.85139    44.83608    44.62132    -0.21782     0.16547     0.23525
  external pressure =       44.77 kB  Pullay stress =        0.00 kB

S127 at 5 GPa, as DFT relaxed it:
P1; a 5.793, b 6.909, c 9.767, α 75.8, β 73.4, γ 71.0
Zr 0.530 0.678 0.267
Ta 0.069 0.967 0.066
Ta 0.705 0.967 0.654
In 0.173 0.251 0.334
In 0.536 0.460 0.937
In 0.159 0.498 0.647
F 0.426 0.960 0.597
F 0.865 0.400 0.790
F 0.381 0.653 0.483
F 0.309 0.438 0.823
F 0.583 0.760 0.813
F 0.986 0.128 0.218
F 0.847 0.713 0.554
F 0.844 0.493 0.331
F 0.761 0.173 0.036
F 0.944 0.049 0.482
F 0.163 0.741 0.248
F 0.690 0.079 0.815
F 0.408 0.939 0.076
F 0.538 0.265 0.600
F 0.283 0.347 0.112
F 0.441 0.971 0.322
F 0.094 0.312 0.538
F 0.196 0.718 0.983
F 0.027 0.797 0.716
F 0.667 0.558 0.078
F 0.810 0.821 0.147
F 0.458 0.389 0.320
F 0.185 0.089 0.878
Zr has 8 F at 2.02–2.35 Å; Ta has 7 F at 1.85–2.13 Å; In has 7 F at 2.01–2.26 Å.

VASP's OSZICAR for S127 at 5 GPa, and the stress from its OUTCAR, to which the script adds a correction for the finite basis (the Pulay stress):
       N       E                     dE             d eps       ncg     rms          rms(c)
DAV:   1    -0.352741396242E+03   -0.35274E+03   -0.72800E+00 18732   0.221E+01    0.772E+01
DAV:   2    -0.352466207683E+03    0.27519E+00   -0.10294E+00 18876   0.113E+01    0.478E+01
DAV:   3    -0.352492624027E+03   -0.26416E-01   -0.33763E-01 18972   0.618E+00    0.140E+00
DAV:   4    -0.352481563386E+03    0.11061E-01   -0.79362E-02 18812   0.332E+00    0.936E-01
DAV:   5    -0.352481981628E+03   -0.41824E-03   -0.13758E-02 18972   0.109E+00    0.513E-01
DAV:   6    -0.352482050660E+03   -0.69032E-04   -0.24760E-03 18972   0.582E-01    0.247E-01
DAV:   7    -0.352482062784E+03   -0.12124E-04   -0.51574E-04 16660   0.288E-01    0.865E-02
DAV:   8    -0.352482062764E+03    0.20733E-07   -0.11090E-04 10628   0.118E-01    0.764E-02
DAV:   9    -0.352482063264E+03   -0.50058E-06   -0.60217E-05 11620   0.860E-02
   1 F= -.35248206E+03 E0= -.35248206E+03  d E =-.104476E-21
  in kB      46.35635    46.33165    46.77244     0.10720     0.06110    -0.17441
  external pressure =       46.49 kB  Pullay stress =        0.00 kB

S906 at 5 GPa, as DFT relaxed it:
P1; a 7.400, b 7.408, c 7.427, α 89.9, β 89.6, γ 62.5
Zr 0.792 0.709 0.770
Ta 0.497 0.562 0.997
Ta 0.092 0.970 0.503
In 0.315 0.240 0.739
In 0.787 0.735 0.234
In 0.302 0.247 0.268
F 0.318 0.717 0.484
F 0.577 0.814 0.002
F 0.712 0.740 0.506
F 0.015 0.445 0.671
F 0.610 0.015 0.748
F 0.545 0.636 0.747
F 0.810 0.474 0.955
F 0.988 0.819 0.666
F 0.939 0.736 0.992
F 0.624 0.274 0.979
F 0.329 0.497 0.171
F 0.117 0.077 0.270
F 0.828 0.189 0.515
F 0.128 0.056 0.743
F 0.983 0.841 0.333
F 0.310 0.509 0.832
F 0.259 0.807 0.015
F 0.005 0.455 0.305
F 0.600 0.041 0.251
F 0.325 0.050 0.504
F 0.258 0.207 0.001
F 0.605 0.574 0.235
F 0.379 0.347 0.504
Zr has 8 F at 2.02–2.22 Å; Ta has 7 or 8 F at 1.86–2.20 Å; In has 7 F at 2.02–2.34 Å.

VASP's OSZICAR for S906 at 5 GPa, and the stress from its OUTCAR, to which the script adds a correction for the finite basis (the Pulay stress):
       N       E                     dE             d eps       ncg     rms          rms(c)
DAV:   1    -0.352051414710E+03   -0.35205E+03   -0.74934E+00 15792   0.213E+01    0.797E+01
DAV:   2    -0.351868736902E+03    0.18268E+00   -0.80518E-01 15824   0.104E+01    0.502E+01
DAV:   3    -0.351893627679E+03   -0.24891E-01   -0.31163E-01 15856   0.502E+00    0.123E+00
DAV:   4    -0.351881727353E+03    0.11900E-01   -0.78746E-02 15800   0.369E+00    0.776E-01
DAV:   5    -0.351882336896E+03   -0.60954E-03   -0.15308E-02 15904   0.107E+00    0.324E-01
DAV:   6    -0.351882407092E+03   -0.70196E-04   -0.29984E-03 15912   0.708E-01    0.169E-01
DAV:   7    -0.351882400468E+03    0.66238E-05   -0.61804E-04 14296   0.310E-01    0.843E-02
DAV:   8    -0.351882399424E+03    0.10439E-05   -0.13382E-04  9064   0.126E-01    0.292E-02
DAV:   9    -0.351882400825E+03   -0.14015E-05   -0.65193E-05  8808   0.912E-02
   1 F= -.35188240E+03 E0= -.35188240E+03  d E =-.120867E-43
  in kB      46.53551    46.37408    46.95999     0.08738     0.01702    -0.09043
  external pressure =       46.62 kB  Pullay stress =        0.00 kB

InF3 at 5 GPa, as DFT relaxed it:
Pnma; a 5.663, b 6.643, c 4.556, α 90.0, β 90.0, γ 90.0
In 4c 0.131 0.750 0.460
F 8d 0.666 0.435 0.845
F 4c 0.030 0.250 0.127
In has 8 F at 2.07–2.28 Å.

VASP's OSZICAR for InF3 at 5 GPa, and the stress from its OUTCAR, to which the script adds a correction for the finite basis (the Pulay stress):
       N       E                     dE             d eps       ncg     rms          rms(c)
DAV:   1    -0.168088163106E+03   -0.16809E+03   -0.90496E+00  9080   0.843E+01    0.427E+00
DAV:   2    -0.167839304029E+03    0.24886E+00   -0.14068E+00  9544   0.380E+01    0.499E+00
DAV:   3    -0.167847690861E+03   -0.83868E-02   -0.14472E-01  9720   0.567E+00    0.472E+00
DAV:   4    -0.167861448326E+03   -0.13757E-01   -0.68458E-02  8640   0.601E+00    0.123E+00
DAV:   5    -0.167850203176E+03    0.11245E-01   -0.18343E-02  9680   0.333E+00    0.112E+00
DAV:   6    -0.167849000815E+03    0.12024E-02   -0.90582E-03  8968   0.173E+00    0.266E-01
DAV:   7    -0.167849086402E+03   -0.85587E-04   -0.79550E-04  9712   0.497E-01    0.383E-02
DAV:   8    -0.167849084300E+03    0.21017E-05   -0.21881E-04  9632   0.221E-01    0.108E-01
DAV:   9    -0.167849074664E+03    0.96363E-05   -0.21860E-05  5984   0.963E-02    0.136E-02
DAV:  10    -0.167849075624E+03   -0.95989E-06   -0.32548E-06  3888   0.421E-02
   1 F= -.16784908E+03 E0= -.16784908E+03  d E =-.144296E-22
  in kB      46.04068    46.07457    46.00344     0.00000     0.00000     0.00000
  external pressure =       46.04 kB  Pullay stress =        0.00 kB

TaF5 at 5 GPa, as DFT relaxed it:
P21/c; a 4.730, b 7.072, c 8.684, α 90.0, β 115.3, γ 90.0
Ta 4e 0.030 0.835 0.154
F 4e 0.120 0.923 0.773
F 4e 0.400 0.882 0.343
F 4e 0.741 0.968 0.931
F 4e 0.652 0.739 0.650
F 4e 0.058 0.679 0.990
Ta has 7 F at 1.85–2.09 Å.

VASP's OSZICAR for TaF5 at 5 GPa, and the stress from its OUTCAR, to which the script adds a correction for the finite basis (the Pulay stress):
       N       E                     dE             d eps       ncg     rms          rms(c)
DAV:   1    -0.342199204228E+03   -0.34220E+03   -0.53639E+00  8038   0.160E+01    0.752E+01
DAV:   2    -0.342051052398E+03    0.14815E+00   -0.30532E-01  9200   0.476E+00    0.460E+01
DAV:   3    -0.342056838885E+03   -0.57865E-02   -0.55915E-02  9576   0.257E+00    0.229E+00
DAV:   4    -0.342055128118E+03    0.17108E-02   -0.57605E-03  9064   0.122E+00    0.386E-01
DAV:   5    -0.342055235359E+03   -0.10724E-03   -0.25787E-03  8896   0.313E-01    0.190E-01
DAV:   6    -0.342055267247E+03   -0.31888E-04   -0.75361E-04  8640   0.424E-01    0.164E-01
DAV:   7    -0.342055200700E+03    0.66547E-04   -0.21181E-04  8328   0.247E-01    0.177E-02
DAV:   8    -0.342055205440E+03   -0.47400E-05   -0.50054E-05  7136   0.393E-02
   1 F= -.34205521E+03 E0= -.34205521E+03  d E =-.284009E-50
  in kB      45.49415    44.82645    44.84561     0.00000     0.00000     0.42463
  external pressure =       45.06 kB  Pullay stress =        0.00 kB

ZrF4 at 5 GPa, as DFT relaxed it:
P21/c; a 5.434, b 5.599, c 7.771, α 90.0, β 109.8, γ 90.0
Zr 4e 0.788 0.316 0.828
F 4e 0.146 0.340 0.038
F 4e 0.979 0.526 0.692
F 4e 0.458 0.512 0.710
F 4e 0.659 0.286 0.046
Zr has 8 F at 2.04–2.16 Å.

VASP's OSZICAR for ZrF4 at 5 GPa, and the stress from its OUTCAR, to which the script adds a correction for the finite basis (the Pulay stress):
       N       E                     dE             d eps       ncg     rms          rms(c)
DAV:   1    -0.224098271961E+03   -0.22410E+03   -0.55381E+00  6728   0.158E+01    0.267E+00
DAV:   2    -0.223878970412E+03    0.21930E+00   -0.50581E-01  7592   0.676E+00    0.109E+00
DAV:   3    -0.223860605147E+03    0.18365E-01   -0.11689E-01  7416   0.155E+00    0.536E-01
DAV:   4    -0.223860365129E+03    0.24002E-03   -0.26292E-02  7816   0.140E+00    0.192E-01
DAV:   5    -0.223859837545E+03    0.52758E-03   -0.55104E-03  7680   0.641E-01    0.123E-01
DAV:   6    -0.223859595733E+03    0.24181E-03   -0.85188E-04  7600   0.267E-01    0.359E-02
DAV:   7    -0.223859572475E+03    0.23258E-04   -0.82912E-05  7904   0.682E-02    0.668E-03
DAV:   8    -0.223859571016E+03    0.14589E-05   -0.59211E-06  3232   0.159E-02
   1 F= -.22385957E+03 E0= -.22385957E+03  d E =-.491346E-18
  in kB      44.07211    44.09256    43.92994     0.00000     0.00000     0.00863
  external pressure =       44.03 kB  Pullay stress =        0.00 kB
